# Phonons of Rb2MgI4 in DFT: RbMg2Tl4HgI10

Calculated with VASP (r²SCAN+rVV10) and phonopy.

## The displacements

| Run | Atom | Displacement (Å) | Energy above the undisplaced cell (meV) | Restoring force over displacement (eV/Å²) | Electronic steps |
| --- | --- | --- | --- | --- | --- |
| 1 | Mg 1 | −0.0093 0.0000 −0.0177 | 1.02 | 5.614 | 9 |
| 2 | Mg 1 | −0.0139 −0.0143 0.0000 | 1.07 | 5.413 | 9 |
| 3 | Mg 1 | −0.0139 0.0143 0.0000 | 1.06 | 6.045 | 9 |
| 4 | Rb 5 | −0.0093 0.0000 −0.0177 | 0.66 | 1.723 | 9 |
| 5 | Rb 5 | −0.0139 −0.0143 0.0000 | 0.45 | 1.275 | 9 |
| 6 | Rb 5 | −0.0139 0.0143 0.0000 | 0.39 | 1.176 | 9 |
| 7 | Rb 9 | −0.0093 0.0000 −0.0177 | 0.55 | 1.326 | 9 |
| 8 | Rb 9 | −0.0139 −0.0143 0.0000 | 0.31 | 1.071 | 9 |
| 9 | Rb 9 | −0.0139 0.0143 0.0000 | 0.20 | 1.013 | 9 |
| 10 | I 13 | −0.0093 0.0000 −0.0177 | 0.86 | 5.001 | 9 |
| 11 | I 13 | −0.0139 −0.0143 0.0000 | 0.11 | 1.104 | 9 |
| 12 | I 13 | −0.0139 0.0143 0.0000 | 0.10 | 0.801 | 9 |
| 13 | I 17 | −0.0093 0.0000 −0.0177 | 0.41 | 1.319 | 9 |
| 14 | I 17 | −0.0139 −0.0143 0.0000 | 0.21 | 2.184 | 9 |
| 15 | I 17 | −0.0139 0.0143 0.0000 | 0.63 | 2.212 | 9 |
| 16 | I 21 | −0.0093 0.0000 −0.0177 | 0.53 | 1.925 | 9 |
| 17 | I 21 | −0.0139 −0.0143 0.0000 | 0.45 | 2.070 | 9 |
| 18 | I 21 | −0.0139 0.0143 0.0000 | 0.89 | 4.884 | 9 |
| 19 | I 25 | −0.0093 0.0000 −0.0177 | 0.49 | 2.328 | 9 |
| 20 | I 25 | −0.0139 −0.0143 0.0000 | 0.29 | 1.875 | 9 |
| 21 | I 25 | −0.0139 0.0143 0.0000 | 0.86 | 5.025 | 9 |
| 22 | Mg 1 | 0.0093 0.0000 0.0177 | 1.28 | 5.908 | 9 |
| 23 | Mg 1 | 0.0139 0.0143 −0.0000 | 1.04 | 5.119 | 9 |
| 24 | Mg 1 | 0.0139 −0.0143 −0.0000 | 1.31 | 5.768 | 9 |
| 25 | Rb 5 | 0.0093 0.0000 0.0177 | 0.03 | 1.719 | 9 |
| 26 | Rb 5 | 0.0139 0.0143 −0.0000 | 0.06 | 1.289 | 9 |
| 27 | Rb 5 | 0.0139 −0.0143 −0.0000 | 0.08 | 1.183 | 9 |
| 28 | Rb 9 | 0.0093 0.0000 0.0177 | −0.02 | 1.331 | 9 |
| 29 | Rb 9 | 0.0139 0.0143 −0.0000 | 0.13 | 1.096 | 9 |
| 30 | Rb 9 | 0.0139 −0.0143 −0.0000 | 0.21 | 1.027 | 9 |
| 31 | I 13 | 0.0093 0.0000 0.0177 | 1.09 | 4.733 | 9 |
| 32 | I 13 | 0.0139 0.0143 −0.0000 | 0.33 | 1.102 | 9 |
| 33 | I 13 | 0.0139 −0.0143 −0.0000 | 0.22 | 0.816 | 9 |
| 34 | I 17 | 0.0093 0.0000 0.0177 | 0.13 | 1.347 | 10 |
| 35 | I 17 | 0.0139 0.0143 −0.0000 | 0.65 | 2.165 | 9 |
| 36 | I 17 | 0.0139 −0.0143 −0.0000 | 0.25 | 2.175 | 9 |
| 37 | I 21 | 0.0093 0.0000 0.0177 | 0.24 | 1.921 | 9 |
| 38 | I 21 | 0.0139 0.0143 −0.0000 | 0.38 | 2.084 | 9 |
| 39 | I 21 | 0.0139 −0.0143 −0.0000 | 1.12 | 5.163 | 9 |
| 40 | I 25 | 0.0093 0.0000 0.0177 | 0.44 | 2.304 | 9 |
| 41 | I 25 | 0.0139 0.0143 −0.0000 | 0.45 | 1.869 | 9 |
| 42 | I 25 | 0.0139 −0.0143 −0.0000 | 1.09 | 4.731 | 9 |

## The run that the report quotes

```
DAV:   3    -0.574472644724E+03   -0.17580E-02   -0.30065E-02   360   0.370E-01    0.871E+00
DAV:   4    -0.574472525557E+03    0.11917E-03   -0.16056E-02   312   0.390E-01    0.164E+00
DAV:   5    -0.574472804870E+03   -0.27931E-03   -0.28915E-03   328   0.125E-01    0.124E+00
DAV:   6    -0.574472768417E+03    0.36453E-04   -0.33733E-04   376   0.444E-02    0.260E-01
DAV:   7    -0.574472786606E+03   -0.18189E-04   -0.14280E-04   296   0.317E-02    0.289E-02
DAV:   8    -0.574472790444E+03   -0.38387E-05   -0.24031E-05   408   0.105E-02    0.185E-01
DAV:   9    -0.574472790507E+03   -0.63268E-07   -0.29147E-06   240   0.406E-03
   1 F= -.57447279E+03 E0= -.57447279E+03  d E =-.157250E-11
```

```
  FREE ENERGIE OF THE ION-ELECTRON SYSTEM (eV)
  ---------------------------------------------------
  free  energy   TOTEN  =      -574.47279051 eV

  energy  without entropy=     -574.47279051  energy(sigma->0) =     -574.47279051
 POSITION                                       TOTAL-FORCE (eV/Angst)
 -----------------------------------------------------------------------------------
    -16.12857      1.92906     -6.55212        -0.058571      0.011982     -0.108886
     -8.09922      1.92906     -6.58914        -0.006931      0.005029     -0.003760
    -12.88343     -2.21061     -2.76472         0.006449      0.004402      0.003131
     -4.84482     -2.21061     -2.78402         0.006279      0.004857      0.003222
    -12.06794     -6.08128     -5.16086         0.012862      0.001025      0.008407
    -12.06794      2.19805     -5.16086         0.018134      0.001777      0.009465
     -8.91471     -1.94162     -4.19301        -0.013254      0.002145     -0.012372
     -8.91471      6.33771     -4.19301        -0.014347     -0.001478     -0.012736
     -5.93970      2.22399     -0.64161         0.002389      0.003140      0.015304
    -13.97831      2.22399     -0.62231         0.007344      0.003342      0.021735
     -7.00434     -1.91567     -8.73156        -0.003729      0.002257     -0.013386
    -15.04295     -1.91567     -8.71226        -0.004088      0.004788     -0.013520
    -15.53856      1.66867     -3.92758         0.009576     -0.007894      0.066492
     -7.49994      1.66867     -3.94688        -0.005950     -0.001790     -0.002648
    -13.48271     -2.47100     -5.40699         0.005299     -0.000453      0.003801
     -5.44409     -2.47100     -5.42629         0.005433     -0.003325      0.003708
    -14.00275      1.77265     -8.23452        -0.009713     -0.013178      0.019905
    -14.00275     -6.50668     -8.23452        -0.000572     -0.014272      0.007035
     -6.97990      5.91232     -1.11935         0.000714     -0.013430     -0.008404
     -6.97990     -2.36701     -1.11935         0.000821     -0.014899     -0.008189
     -9.55628     -4.11215     -7.08771         0.015660     -0.019084      0.018425
     -9.55628      4.16718     -7.08771        -0.002029      0.004690      0.008774
     -3.38775      0.02751     -2.28546         0.003010      0.005824     -0.008344
    -11.42637      0.02751     -2.26616         0.001152      0.005661     -0.009396
    -11.10383     -4.18834     -2.13664        -0.006541      0.000764      0.006473
    -11.10383      4.09099     -2.13664        -0.007607      0.001210      0.005506
     -9.87882     -0.04867     -7.21723         0.007367      0.001863     -0.006162
    -17.91744     -0.04867     -7.19793         0.030844      0.025049      0.006422
 -----------------------------------------------------------------------------------
    total drift:                               -0.000020      0.000555      0.000107
```

## Frequencies at the wave vectors that the supercell holds, in THz

(0.500, 0.500, 0.500): 0.47 0.47 0.58 0.58 0.85 0.85 0.96 0.96 1.10 1.10 1.20 1.20 1.30 1.30 1.50 1.50 1.76 1.76 1.90 1.90 1.94 1.94 1.98 1.98 2.17 2.17 2.28 2.28 2.32 2.32 2.39 2.39 2.52 2.52 3.48 3.48 7.60 7.60 8.11 8.11 8.34 8.34
